# Optical properties: Li5H2NO2, polymorph S30

The nominal charges in Li5H2NO2 are Li +1, H +1, N -3 and O -2.

Optical properties of Li5H2NO2 in polymorph S30
Structure: S30 (P1), 40 atoms
Method: independent electrons in r²SCAN+rVV10, shifted by 1.03 eV to HSE06's gap
Left out: excitons, local fields (not in the ±; a field response has them), transitions that need a phonon, spin–orbit coupling in the spectrum, bands over 25 eV up


VASP, static dielectric tensor before the shift
     E(ev)        X           Y           Z          XY          YZ          ZX
    0.000000    2.695476    2.693075    2.674547    0.022980   -0.000800   -0.000466

VASP, HSE06's levels at the band edges (eV)
 k-point     1 :       0.0000    0.0000    0.0000
  band No.  band energies     occupation
     67       0.4602      2.00000
     68       0.4867      2.00000
     69       5.3317      0.00000
     70       5.8261      0.00000

Direct transitions in r²SCAN+rVV10, with oscillator strengths f along x, y, z
lowest: 3.814 eV at Γ, (N p 86%) → (N s 34%, N p 34% and H p 17%), f = 0.7229, 0.6444, 0.0003

First and highest prominent peaks of the mean ε₂ below 15 eV
9.08 eV: 3.54, O p → O p 22% and O p → Li p 18%

Colour of daylight after 10 µm (CIELAB)
after the shift: L* 100, a* 0, b* 0
with no shift: L* 100, a* 0, b* 0

Values (± is the change between k-meshes, and at least the last digit)
Gap in r²SCAN+rVV10 (eV): 3.81
Gap in HSE06 (eV): 4.84 ± 0.01
Least direct gap after the shift (eV): 4.85 ± 0.01
Mean electronic permittivity after the shift: 2.54 ± 0.01
Most that the missing bands could add to it, by the sum rule: 0.44
Mean permittivity with no shift: 2.69
Mean index at 589 nm: 1.611 ± 0.001
Birefringence at 589 nm without local fields: 0.013 ± 0.001
Abbe number: 46 ± 1
Energy at which absorption first reaches 1 per µm (eV): 5.01 ± 0.09
Absorption 0.5 eV above the least direct gap (1/µm): 2.2 ± 0.2
Exciton's radius in the hydrogen model (Å): 2.2 (under the model's least radius, 8; binding: no value)



Wall time and hardware
Rough PBE steps, only to start the orbitals (for the spectrum), in VASP at 600 eV, 40 atoms of S30 (P1), 13 k-points, 104 bands: 72 s on 16 CPU cores (Intel(R) Xeon(R) Processor)
r²SCAN+rVV10, self-consistent (for the spectrum), in VASP at 600 eV, 40 atoms of S30 (P1), 13 k-points, 104 bands: 157 s on 16 CPU cores (Intel(R) Xeon(R) Processor)
r²SCAN+rVV10, dielectric function at the held density (for the spectrum), in VASP at 600 eV, 40 atoms of S30 (P1), 25 k-points, 176 bands: 199 s on 16 CPU cores (Intel(R) Xeon(R) Processor)
r²SCAN+rVV10, dielectric function at the held density (for the spectrum), in VASP at 600 eV, 40 atoms of S30 (P1), 82 k-points, 176 bands: 607 s on 16 CPU cores (Intel(R) Xeon(R) Processor)
r²SCAN+rVV10, dipoles at single k-points at the held density (for the spectrum), in VASP at 600 eV, 40 atoms of S30 (P1), 1 k-point, 112 bands: 22 s on 16 CPU cores (Intel(R) Xeon(R) Processor)
Rough PBE steps, only to start the orbitals (for HSE06's gap), in VASP at 500 eV, 40 atoms of S30 (P1), 10 k-points, 104 bands: 30 s on 16 CPU cores (Intel(R) Xeon(R) Processor)
r²SCAN, self-consistent (for HSE06's gap), in VASP at 500 eV, 40 atoms of S30 (P1), 10 k-points, 104 bands: 58 s on 16 CPU cores (Intel(R) Xeon(R) Processor)
r²SCAN, continued with the band edges' points (for HSE06's gap), in VASP at 500 eV, 40 atoms of S30 (P1), 10 k-points, 104 bands: 60 s on 16 CPU cores (Intel(R) Xeon(R) Processor)
HSE06, self-consistent from converged r²SCAN orbitals (for HSE06's gap), in VASP at 500 eV, 40 atoms of S30 (P1), 10 k-points, 88 bands: 618 s on 16 CPU cores (Intel(R) Xeon(R) Processor)
Rough PBE steps, only to start the orbitals (for the error bar of HSE06's gap), in VASP at 500 eV, 40 atoms of S30 (P1), 5 k-points, 104 bands: 12 s on 16 CPU cores (AMD EPYC)
r²SCAN, self-consistent (for the error bar of HSE06's gap), in VASP at 500 eV, 40 atoms of S30 (P1), 5 k-points, 104 bands: 23 s on 16 CPU cores (AMD EPYC)
r²SCAN, continued with the band edges' points (for the error bar of HSE06's gap), in VASP at 500 eV, 40 atoms of S30 (P1), 5 k-points, 104 bands: 22 s on 16 CPU cores (AMD EPYC)
HSE06, self-consistent from converged r²SCAN orbitals (for the error bar of HSE06's gap), in VASP at 500 eV, 40 atoms of S30 (P1), 5 k-points, 96 bands: 132 s on 16 CPU cores (AMD EPYC)

Further known sources of error: the limited number of empty bands.
